# Phonons of S1 in DFT: Mg5Sb4S2O9

Calculated with VASP (r²SCAN+rVV10) and phonopy.

## The displacements

| Run | Atom | Displacement (Å) | Energy above the undisplaced cell (meV) | Restoring force over displacement (eV/Å²) | Electronic steps |
| --- | --- | --- | --- | --- | --- |
| 1 | O 1 | 0.0127 0.0154 −0.0000 | 2.76 | 16.320 | 10 |
| 2 | O 1 | −0.0057 −0.0040 0.0187 | 3.56 | 17.878 | 12 |
| 3 | O 1 | 0.0153 −0.0129 −0.0000 | 2.25 | 9.731 | 12 |
| 4 | O 3 | 0.0127 0.0154 −0.0000 | 2.32 | 12.906 | 14 |
| 5 | O 3 | −0.0057 −0.0040 0.0187 | 2.41 | 12.352 | 14 |
| 6 | O 3 | 0.0153 −0.0129 −0.0000 | 1.47 | 9.947 | 15 |
| 7 | O 5 | 0.0127 0.0154 −0.0000 | 3.96 | 24.810 | 12 |
| 8 | O 5 | −0.0057 −0.0040 0.0187 | 3.45 | 14.703 | 11 |
| 9 | O 5 | 0.0153 −0.0129 −0.0000 | 0.80 | 5.773 | 12 |
| 10 | O 7 | 0.0127 0.0154 −0.0000 | 2.44 | 10.007 | 12 |
| 11 | O 7 | −0.0057 −0.0040 0.0187 | 2.35 | 11.679 | 11 |
| 12 | O 7 | 0.0153 −0.0129 −0.0000 | 3.87 | 17.423 | 12 |
| 13 | O 9 | 0.0127 0.0154 −0.0000 | 0.93 | 4.668 | 14 |
| 14 | O 9 | −0.0057 −0.0040 0.0187 | 3.80 | 21.195 | 14 |
| 15 | O 9 | 0.0153 −0.0129 −0.0000 | 3.21 | 14.863 | 12 |
| 16 | O 11 | 0.0127 0.0154 −0.0000 | 1.76 | 10.908 | 14 |
| 17 | O 11 | −0.0057 −0.0040 0.0187 | 2.60 | 10.238 | 15 |
| 18 | O 11 | 0.0153 −0.0129 −0.0000 | 4.72 | 23.147 | 10 |
| 19 | O 13 | 0.0127 0.0154 −0.0000 | 1.54 | 7.054 | 14 |
| 20 | O 13 | −0.0057 −0.0040 0.0187 | 3.67 | 18.854 | 12 |
| 21 | O 13 | 0.0153 −0.0129 −0.0000 | 2.47 | 13.000 | 10 |
| 22 | O 15 | 0.0127 0.0154 −0.0000 | 1.91 | 7.965 | 12 |
| 23 | O 15 | −0.0057 −0.0040 0.0187 | 1.67 | 12.430 | 12 |
| 24 | O 15 | 0.0153 −0.0129 −0.0000 | 3.39 | 19.521 | 10 |
| 25 | O 17 | 0.0127 0.0154 −0.0000 | 3.89 | 17.939 | 14 |
| 26 | O 17 | −0.0057 −0.0040 0.0187 | 2.62 | 13.302 | 12 |
| 27 | O 17 | 0.0153 −0.0129 −0.0000 | 1.33 | 6.104 | 12 |
| 28 | Mg 37 | 0.0127 0.0154 −0.0000 | 1.83 | 9.145 | 12 |
| 29 | Mg 37 | −0.0057 −0.0040 0.0187 | 1.84 | 9.289 | 11 |
| 30 | Mg 37 | 0.0153 −0.0129 −0.0000 | 2.09 | 10.449 | 13 |
| 31 | Mg 39 | 0.0127 0.0154 −0.0000 | 2.21 | 11.513 | 10 |
| 32 | Mg 39 | −0.0057 −0.0040 0.0187 | 2.39 | 11.077 | 9 |
| 33 | Mg 39 | 0.0153 −0.0129 −0.0000 | 1.92 | 9.892 | 12 |
| 34 | Mg 41 | 0.0127 0.0154 −0.0000 | 1.51 | 6.996 | 12 |
| 35 | Mg 41 | −0.0057 −0.0040 0.0187 | 2.56 | 12.413 | 12 |
| 36 | Mg 41 | 0.0153 −0.0129 −0.0000 | 1.73 | 8.340 | 10 |
| 37 | Mg 43 | 0.0127 0.0154 −0.0000 | 1.34 | 7.412 | 11 |
| 38 | Mg 43 | −0.0057 −0.0040 0.0187 | 2.38 | 10.959 | 12 |
| 39 | Mg 43 | 0.0153 −0.0129 −0.0000 | 3.10 | 15.310 | 12 |
| 40 | Mg 45 | 0.0127 0.0154 −0.0000 | 2.25 | 11.928 | 11 |
| 41 | Mg 45 | −0.0057 −0.0040 0.0187 | 2.72 | 13.858 | 12 |
| 42 | Mg 45 | 0.0153 −0.0129 −0.0000 | 2.11 | 10.767 | 10 |
| 43 | Mg 47 | 0.0127 0.0154 −0.0000 | 1.25 | 6.275 | 14 |
| 44 | Mg 47 | −0.0057 −0.0040 0.0187 | 2.44 | 12.169 | 11 |
| 45 | Mg 47 | 0.0153 −0.0129 −0.0000 | 2.56 | 12.838 | 12 |
| 46 | S 57 | 0.0127 0.0154 −0.0000 | 2.73 | 8.264 | 11 |
| 47 | S 57 | −0.0057 −0.0040 0.0187 | 2.14 | 11.764 | 10 |
| 48 | S 57 | 0.0153 −0.0129 −0.0000 | 0.14 | 3.493 | 10 |
| 49 | S 59 | 0.0127 0.0154 −0.0000 | 1.14 | 8.283 | 10 |
| 50 | S 59 | −0.0057 −0.0040 0.0187 | 0.31 | 2.502 | 11 |
| 51 | S 59 | 0.0153 −0.0129 −0.0000 | 2.46 | 7.393 | 10 |
| 52 | Sb 65 | 0.0127 0.0154 −0.0000 | 5.77 | 26.135 | 12 |
| 53 | Sb 65 | −0.0057 −0.0040 0.0187 | 3.16 | 18.883 | 11 |
| 54 | Sb 65 | 0.0153 −0.0129 −0.0000 | 4.67 | 23.061 | 12 |
| 55 | Sb 67 | 0.0127 0.0154 −0.0000 | 3.68 | 19.907 | 14 |
| 56 | Sb 67 | −0.0057 −0.0040 0.0187 | 3.91 | 21.108 | 10 |
| 57 | Sb 67 | 0.0153 −0.0129 −0.0000 | 2.22 | 10.822 | 12 |
| 58 | Sb 69 | 0.0127 0.0154 −0.0000 | 3.02 | 13.786 | 10 |
| 59 | Sb 69 | −0.0057 −0.0040 0.0187 | 3.01 | 12.463 | 10 |
| 60 | Sb 69 | 0.0153 −0.0129 −0.0000 | 3.91 | 20.034 | 10 |
| 61 | Sb 71 | 0.0127 0.0154 −0.0000 | 5.04 | 25.289 | 12 |
| 62 | Sb 71 | −0.0057 −0.0040 0.0187 | 4.12 | 19.087 | 15 |
| 63 | Sb 71 | 0.0153 −0.0129 −0.0000 | 3.57 | 20.614 | 10 |
| 64 | O 1 | −0.0127 −0.0154 0.0000 | 3.67 | 15.819 | 11 |
| 65 | O 1 | 0.0057 0.0040 −0.0187 | 3.66 | 18.295 | 11 |
| 66 | O 1 | −0.0153 0.0129 0.0000 | 1.54 | 9.228 | 10 |
| 67 | O 3 | −0.0127 −0.0154 0.0000 | 2.83 | 12.867 | 12 |
| 68 | O 3 | 0.0057 0.0040 −0.0187 | 2.49 | 12.150 | 11 |
| 69 | O 3 | −0.0153 0.0129 0.0000 | 2.45 | 9.613 | 14 |
| 70 | O 5 | −0.0127 −0.0154 0.0000 | 5.63 | 23.247 | 12 |
| 71 | O 5 | 0.0057 0.0040 −0.0187 | 2.29 | 13.959 | 12 |
| 72 | O 5 | −0.0153 0.0129 0.0000 | 1.48 | 5.631 | 12 |
| 73 | O 7 | −0.0127 −0.0154 0.0000 | 1.54 | 9.919 | 15 |
| 74 | O 7 | 0.0057 0.0040 −0.0187 | 2.27 | 11.452 | 9 |
| 75 | O 7 | −0.0153 0.0129 0.0000 | 3.29 | 18.335 | 11 |
| 76 | O 9 | −0.0127 −0.0154 0.0000 | 0.95 | 4.748 | 12 |
| 77 | O 9 | 0.0057 0.0040 −0.0187 | 4.48 | 20.272 | 10 |
| 78 | O 9 | −0.0153 0.0129 0.0000 | 2.62 | 14.323 | 12 |
| 79 | O 11 | −0.0127 −0.0154 0.0000 | 2.52 | 10.519 | 12 |
| 80 | O 11 | 0.0057 0.0040 −0.0187 | 1.51 | 10.388 | 11 |
| 81 | O 11 | −0.0153 0.0129 0.0000 | 4.41 | 22.493 | 12 |
| 82 | O 13 | −0.0127 −0.0154 0.0000 | 1.25 | 6.888 | 10 |
| 83 | O 13 | 0.0057 0.0040 −0.0187 | 4.14 | 20.192 | 10 |
| 84 | O 13 | −0.0153 0.0129 0.0000 | 2.88 | 13.822 | 11 |
| 85 | O 15 | −0.0127 −0.0154 0.0000 | 1.21 | 7.659 | 12 |
| 86 | O 15 | 0.0057 0.0040 −0.0187 | 3.37 | 12.858 | 12 |
| 87 | O 15 | −0.0153 0.0129 0.0000 | 4.30 | 18.925 | 11 |
| 88 | O 17 | −0.0127 −0.0154 0.0000 | 3.53 | 19.342 | 11 |
| 89 | O 17 | 0.0057 0.0040 −0.0187 | 2.82 | 13.954 | 10 |
| 90 | O 17 | −0.0153 0.0129 0.0000 | 1.17 | 6.390 | 10 |
| 91 | Mg 39 | −0.0127 −0.0154 0.0000 | 2.32 | 11.186 | 10 |
| 92 | Mg 39 | 0.0057 0.0040 −0.0187 | 2.03 | 11.000 | 10 |
| 93 | Mg 39 | −0.0153 0.0129 0.0000 | 2.13 | 10.354 | 10 |
| 94 | Mg 41 | −0.0127 −0.0154 0.0000 | 1.32 | 7.163 | 12 |
| 95 | Mg 41 | 0.0057 0.0040 −0.0187 | 2.50 | 12.902 | 11 |
| 96 | Mg 41 | −0.0153 0.0129 0.0000 | 1.58 | 8.266 | 14 |
| 97 | Mg 43 | −0.0127 −0.0154 0.0000 | 1.60 | 7.318 | 13 |
| 98 | Mg 43 | 0.0057 0.0040 −0.0187 | 1.94 | 10.659 | 11 |
| 99 | Mg 43 | −0.0153 0.0129 0.0000 | 2.97 | 15.060 | 11 |
| 100 | Mg 45 | −0.0127 −0.0154 0.0000 | 2.53 | 11.991 | 10 |
| 101 | Mg 45 | 0.0057 0.0040 −0.0187 | 2.67 | 13.123 | 12 |
| 102 | Mg 45 | −0.0153 0.0129 0.0000 | 2.10 | 10.348 | 12 |
| 103 | S 57 | −0.0127 −0.0154 0.0000 | 0.60 | 8.434 | 10 |
| 104 | S 57 | 0.0057 0.0040 −0.0187 | 2.42 | 11.074 | 10 |
| 105 | S 57 | −0.0153 0.0129 0.0000 | 1.26 | 3.521 | 12 |
| 106 | S 59 | −0.0127 −0.0154 0.0000 | 2.11 | 8.014 | 12 |
| 107 | S 59 | 0.0057 0.0040 −0.0187 | 0.68 | 2.511 | 10 |
| 108 | S 59 | −0.0153 0.0129 0.0000 | 0.54 | 7.663 | 10 |
| 109 | Sb 65 | −0.0127 −0.0154 0.0000 | 5.00 | 27.893 | 10 |
| 110 | Sb 65 | 0.0057 0.0040 −0.0187 | 4.56 | 19.864 | 10 |
| 111 | Sb 65 | −0.0153 0.0129 0.0000 | 4.39 | 21.942 | 12 |
| 112 | Sb 67 | −0.0127 −0.0154 0.0000 | 4.06 | 18.571 | 11 |
| 113 | Sb 67 | 0.0057 0.0040 −0.0187 | 4.30 | 20.066 | 10 |
| 114 | Sb 67 | −0.0153 0.0129 0.0000 | 2.02 | 10.354 | 12 |
| 115 | Sb 69 | −0.0127 −0.0154 0.0000 | 2.55 | 14.019 | 12 |
| 116 | Sb 69 | 0.0057 0.0040 −0.0187 | 2.14 | 13.188 | 10 |
| 117 | Sb 69 | −0.0153 0.0129 0.0000 | 4.32 | 21.387 | 12 |
| 118 | Sb 71 | −0.0127 −0.0154 0.0000 | 5.35 | 26.577 | 10 |
| 119 | Sb 71 | 0.0057 0.0040 −0.0187 | 3.38 | 18.424 | 14 |
| 120 | Sb 71 | −0.0153 0.0129 0.0000 | 4.46 | 19.612 | 12 |
| 121 | Mg 37 | −0.0127 −0.0154 0.0000 | 1.83 | 9.145 | 12 |
| 122 | Mg 37 | 0.0057 0.0040 −0.0187 | 1.85 | 9.286 | 10 |
| 123 | Mg 37 | −0.0153 0.0129 0.0000 | 2.09 | 10.447 | 11 |
| 124 | Mg 47 | −0.0127 −0.0154 0.0000 | 1.25 | 6.273 | 10 |
| 125 | Mg 47 | 0.0057 0.0040 −0.0187 | 2.43 | 12.173 | 10 |
| 126 | Mg 47 | −0.0153 0.0129 0.0000 | 2.57 | 12.841 | 9 |

## The run that the report quotes

```
DAV:   4    -0.915933119097E+03    0.68228E-02   -0.56054E-02  1312   0.241E+00    0.104E+00
DAV:   5    -0.915934423472E+03   -0.13044E-02   -0.15876E-02  1352   0.105E+00    0.238E-01
DAV:   6    -0.915933472810E+03    0.95066E-03   -0.41850E-03  1280   0.748E-01    0.155E-01
DAV:   7    -0.915933484611E+03   -0.11801E-04   -0.13279E-03  1352   0.186E-01    0.544E-02
DAV:   8    -0.915933462394E+03    0.22216E-04   -0.93777E-05  1200   0.715E-02    0.454E-02
DAV:   9    -0.915933407014E+03    0.55380E-04   -0.59352E-05  1104   0.382E-02    0.927E-03
DAV:  10    -0.915933408825E+03   -0.18106E-05   -0.32447E-06   552   0.286E-02
   1 F= -.91593341E+03 E0= -.91593341E+03  d E =-.189674E-19
```

```
  FREE ENERGIE OF THE ION-ELECTRON SYSTEM (eV)
  ---------------------------------------------------
  free  energy   TOTEN  =      -915.93340882 eV

  energy  without entropy=     -915.93340882  energy(sigma->0) =     -915.93340882
 POSITION                                       TOTAL-FORCE (eV/Angst)
 -----------------------------------------------------------------------------------
      6.27831     -4.91607      8.56186         0.013535      0.030802      0.012627
      4.86140      3.04981      8.56247         0.005204      0.027781      0.006402
      4.23256      3.82345      6.06447         0.026214     -0.006898      0.010198
      5.64947     -4.14244      6.06387         0.031675     -0.003785      0.014619
      9.14999     -4.91513      9.55559        -0.215844     -0.218273     -0.031285
      1.17656     -4.92118      9.55651         0.044663      0.026400     -0.008964
      8.27568     -4.54452      6.69312        -0.023823     -0.007372      0.000098
      6.85878      3.42136      6.69372        -0.027839     -0.006335     -0.011847
      1.86274      3.44147      7.93921        -0.024281     -0.049235     -0.019952
      3.27965     -4.52441      7.93861        -0.008820      0.009756      0.021440
      3.14578      0.87675      8.65417         0.005924      0.018366     -0.021762
      4.56269     -7.08913      8.65357         0.008505      0.024244     -0.023685
      0.16847      0.81836      7.72227         0.000411     -0.001213      0.018112
      8.14190      0.82441      7.72135         0.001015     -0.009878      0.007198
      7.36528     -7.09307      9.80970         0.015535     -0.019482      0.040926
      5.94837      0.87281      9.81030         0.007806     -0.029166      0.040673
      1.93920      1.76985      5.77906        -0.013887     -0.009751     -0.004513
      9.91262      1.77591      5.77814        -0.011444     -0.005723     -0.002691
      5.46331      4.95222      0.36132        -0.006778     -0.061088     -0.018137
      6.88022     -3.01367      0.36072        -0.007729      0.030097     -0.040526
     10.88939     -3.91071      4.39196         0.014258      0.007622     -0.000095
      2.91596     -3.91676      4.39288         0.012640      0.008177      0.002143
      9.68280     -3.01761      1.51685        -0.001156     -0.018276      0.018053
      8.26589      4.94828      1.51745        -0.010164     -0.019882      0.022556
     12.66011     -2.95921      2.44875        -0.002711      0.007809     -0.025181
      4.68669     -2.96526      2.44967        -0.001998      0.011254     -0.006051
      6.55027      2.77522      1.60916        -0.004391     -0.030474     -0.007449
      7.96718     -5.19067      1.60855        -0.002261     -0.026525     -0.007114
      4.55290      2.40367      3.47790         0.027118      0.006711      0.009791
      5.96981     -5.56222      3.47730         0.027267      0.008331      0.012157
     10.96585     -5.58233      2.23181         0.011767     -0.006937     -0.023665
      9.54894      2.38356      2.23241         0.009472     -0.009185     -0.020995
      8.59602     -5.96430      4.10655        -0.025586      0.009625     -0.007961
      7.17911      2.00158      4.10715        -0.029840      0.006184     -0.012489
      3.67860      2.77427      0.61543        -0.043265     -0.010919      0.004688
     11.65202      2.78033      0.61451        -0.045940     -0.024978      0.009852
      8.68188     -3.97689     -0.00122        -0.005740     -0.004612      0.000232
      7.26497      3.98899     -0.00061         0.001774      0.000619     -0.001389
      3.37911      2.34824      7.20303         0.005528      0.002069     -0.006407
      4.79602     -5.61764      7.20243         0.003177     -0.003894     -0.008240
     10.23158     -4.37910      6.24099         0.000004     -0.000012     -0.011901
      2.25815     -4.38515      6.24190        -0.006346     -0.003415     -0.005776
      7.99492     -6.02804      8.18175        -0.015401     -0.013046     -0.022439
      6.57801      1.93784      8.18235         0.001685      0.007152     -0.008109
      1.32067      1.43174      9.16388         0.029402     -0.072112     -0.013214
      2.73757     -6.53414      9.16328         0.005363      0.001914      0.003159
      5.70584      2.91251      5.08581         0.000816      0.000627      0.000758
      7.12275     -5.05337      5.08521        -0.001384     -0.004001     -0.003267
      4.83367      3.88719      1.98927         0.006037     -0.013446      0.015453
      6.25057     -4.07870      1.98867        -0.001916     -0.008433      0.007790
     11.50792     -3.57259      1.00714        -0.025979     -0.028821      0.019357
     10.09101      4.39329      1.00774        -0.004228     -0.005024     -0.004085
      9.44948     -4.48910      2.96799        -0.008105     -0.002599      0.008522
      8.03257      3.47679      2.96859        -0.005531     -0.000498      0.007674
      2.59701      2.23825      3.93003         0.005589      0.000482      0.007028
     10.57044      2.24430      3.92912         0.006136      0.002103      0.005864
      5.17370      0.51726      6.27017        -0.014099     -0.059333     -0.006284
      6.59061     -7.44862      6.26957        -0.011777     -0.053476     -0.009267
     10.13036     -1.66927      6.87559        -0.023888      0.054997      0.006561
      2.15693     -1.67533      6.87651        -0.022181      0.051240      0.014589
      7.65488     -2.65811      3.90085         0.013933      0.058330      0.006311
      6.23798      5.30777      3.90145         0.012369      0.056690      0.007232
      2.69823     -0.47158      3.29543         0.023472     -0.050374     -0.012428
     10.67165     -0.46553      3.29451         0.022157     -0.052399     -0.015637
     10.68780     -3.74120      9.63744         0.260280      0.477560      0.080023
      2.72708     -3.73181      9.63836        -0.020199     -0.017770      0.023562
      0.67159      0.22650      5.94418         0.006688      0.010796      0.013476
      8.64502      0.23256      5.94326         0.008645      0.007808      0.020653
      4.10495     -0.71795      8.02131        -0.002179     -0.014554     -0.030852
     12.07837     -0.71190      8.02039        -0.010516     -0.031435     -0.018387
      6.82146     -3.38617      7.46324         0.011823     -0.006789     -0.023460
      5.40455      4.57971      7.46385         0.019756     -0.013796     -0.010669
     12.15699     -2.36736      4.22684        -0.008318     -0.006884     -0.010243
      4.18357     -2.37341      4.22776        -0.006042     -0.011644     -0.020728
      2.12808      1.58490      0.53358         0.012270      0.009564     -0.023233
     10.10151      1.59096      0.53266         0.021655      0.018249     -0.024453
      6.00713      1.24532      2.70778        -0.019421      0.014590      0.015949
      7.42404     -6.72056      2.70717        -0.022389      0.008001      0.009749
      8.72364     -1.42290      2.14971         0.001020      0.018252      0.033496
      0.75021     -1.42895      2.15063         0.000813      0.019542      0.025861
 -----------------------------------------------------------------------------------
    total drift:                                0.002105     -0.000080     -0.002270
```

## Frequencies at the wave vectors that the supercell holds, in THz

(0.500, 0.500, 0.000): 1.01 1.42 1.52 1.86 1.90 1.97 2.00 2.10 2.33 2.59 2.68 2.68 2.88 3.01 3.12 3.28 3.28 3.44 3.52 3.57 3.71 3.88 3.91 4.02 4.15 4.27 4.56 4.60 4.84 5.07 5.08 5.21 5.36 5.56 5.58 5.68 5.83 6.00 6.25 6.30 6.36 6.81 6.95 7.17 7.17 7.38 7.57 7.68 7.80 7.81 7.85 7.99 8.01 8.40 8.44 8.74 8.78 9.14 9.16 9.46 9.50 9.53 9.81 9.85 10.02 10.26 10.33 10.41 10.45 10.67 10.68 10.79 11.03 11.14 11.42 11.52 11.84 11.87 12.06 12.33 12.44 12.54 12.83 13.01 13.10 13.15 13.41 13.44 13.58 13.90 14.00 14.32 14.32 14.43 14.74 15.02 15.17 15.55 15.77 16.14 16.49 16.51 16.63 17.33 17.46 17.99 18.22 18.60 18.92 19.47 20.01 20.39 20.50 20.69 20.87 21.59 21.69 22.00 22.10 22.25

Further known sources of error: the electrons' incomplete convergence; the phonons' missing dipole–dipole term.
